# A search for the first reaction for S514: SrCuHg3Au2I12

Its self-consistent runs, the preliminary ones and those for corrections included. Energies and band edges depend on the cutoff and k-points, and different programs and functionals share no zero
| Program | Functional | Cutoff (eV) | Cell | Å³/atom | k-points | Energy (eV) | Pressure (GPa) | Largest force (eV/Å) |
| --- | --- | --- | --- | --- | --- | --- | --- | --- |
| VASP | r2scan+rvv10 (spin) | 500 | Au8I24 | 41.579 | 4 | −980.56794 |  | 0.1310 |
| VASP | r2scan+rvv10 | 600 | Au8I24 | 37.259 | 4 | −981.29786 | 0.022 | 0.0123 |
| VASP | r2scan+rvv10 | 600 | Au8I24 | 37.324 | 5 | −981.30516 | 0.012 | 0.0045 |
| VASP | r2scan+rvv10 | 600 | Au8I24 | 37.324 | 16 | −981.28578 | −0.012 | 0.0216 |
| VASP | r2scan+rvv10 | 600 | Au8I24 | 37.324 | 11 | −981.28675 | 0.067 | 0.0208 |
| VASP | r2scan+rvv10 (spin) | 500 | Au4I4 | 33.309 | 6 | −295.33720 |  | 0.1507 |
| VASP | r2scan+rvv10 | 600 | Au4I4 | 32.507 | 6 | −295.34032 | 0.026 | 0.0066 |
| VASP | r2scan+rvv10 | 600 | Au4I4 | 32.507 | 18 | −295.38504 | −0.119 | 0.0172 |
| VASP | r2scan+rvv10 (spin) | 500 | Cu3I4 | 29.843 | 4 | −130.52429 |  | 0.0013 |
| VASP | r2scan+rvv10 | 600 | Cu3I4 | 29.058 | 8 | −130.57113 | −0.020 | 0.0065 |
| VASP | r2scan+rvv10 (spin) | 500 | Cu3I4 | 29.058 | 10 | −130.52434 |  | 0.0029 |
| VASP | r2scan+rvv10 | 500 | Cu3I4 | 29.058 | 10 | −130.52428 |  | 0.0025 |
| VASP | r2scan+rvv10 (spin) | 500 | Cu3I4 | 29.058 | 18 | −130.52384 |  | 0.0033 |
| VASP | r2scan+rvv10 (spin) | 500 | Cu6I8 | 29.058 | 13 | −261.07778 |  | 0.0092 |
| VASP | r2scan+rvv10 | 500 | Cu3I4 | 29.058 | 14 | −130.53471 |  | 0.0089 |
| VASP | r2scan+rvv10 | 600 | Cu3I4 | 29.058 | 19 | −130.52754 | 0.071 | 0.0033 |
| VASP | r2scan+rvv10 (spin) | 500 | Hg2I4 | 42.155 | 9 | −196.68224 |  | 0.0675 |
| VASP | r2scan+rvv10 | 600 | Hg2I4 | 40.215 | 7 | −196.70059 | 0.029 | 0.0089 |
| VASP | r2scan+rvv10 | 600 | Hg2I4 | 40.231 | 7 | −196.70063 | 0.001 | 0.0014 |
| VASP | r2scan+rvv10 | 600 | Hg2I4 | 40.231 | 26 | −196.73687 | −0.087 | 0.0207 |
| VASP | r2scan+rvv10 (spin) | 500 | Sr4I8 | 43.413 | 6 | −296.23889 |  | 0.0494 |
| VASP | r2scan+rvv10 | 600 | Sr4I8 | 42.576 | 5 | −296.23438 | −0.005 | 0.0043 |
| VASP | r2scan+rvv10 | 600 | Sr4I8 | 42.576 | 15 | −296.26948 | −0.051 | 0.0083 |
| VASP | r2scan+rvv10 (spin) | 500 | Cu2O2 | 10.677 | 42 | −35.73753 |  | 0.0055 |
| VASP | r2scan+rvv10 (spin) | 600 | Cu2O2 | 10.638 | 57 | −35.72753 | −0.045 | 0.0028 |
| VASP | r2scan+rvv10 | 500 | Cu2O2 | 10.638 | 86 | −35.61277 |  | 0.0047 |
| VASP | r2scan+rvv10 (spin) | 500 | Cu2O2 | 10.638 | 86 | −35.73979 |  | 0.0046 |
| VASP | r2scan+rvv10 (spin) | 500 | Cu2O2 | 10.638 | 86 | −35.78829 |  | 0.0045 |
| VASP | r2scan+rvv10 (spin) | 500 | Cu4O4 | 10.638 | 48 | −71.57900 |  | 0.0021 |
| VASP | r2scan+rvv10 (spin) | 500 | Cu4O4 | 10.638 | 48 | −71.57279 |  | 0.0023 |
| VASP | r2scan+rvv10 (spin) | 500 | Cu4O4 | 10.638 | 50 | −71.60524 |  | 0.1669 |
| VASP | r2scan+rvv10 (spin) | 500 | Cu2O2 | 10.638 | 95 | −35.73916 |  | 0.0037 |
| VASP | r2scan+rvv10 (spin) | 500 | Cu8O8 | 10.638 | 24 | −143.19533 |  | 0.0030 |
| VASP | r2scan+rvv10 (spin) | 500 | Cu4O4 | 10.638 | 44 | −71.63940 |  | 0.0031 |
| VASP | r2scan+rvv10 (spin) | 500 | Cu2O2 | 10.638 | 88 | −35.73870 |  | 0.0046 |
| VASP | r2scan+rvv10 (spin) | 600 | Cu4O4 | 10.655 | 21 | −71.61344 | 0.155 | 0.0060 |
| VASP | r2scan+rvv10 | 600 | Cu2O2 | 10.624 | 57 | −35.60778 | −0.083 | 0.0118 |
| VASP | r2scan+rvv10 (spin) | 600 | Cu4O4 | 10.655 | 58 | −71.61342 | −0.013 | 0.0072 |
| VASP | r2scan+rvv10 | 600 | Cu2O2 | 10.624 | 694 | −35.60685 | −0.086 | 0.0123 |
